# Phonons of TiSe2 in DFT: TiSi3PbSe9

Calculated with VASP (r²SCAN+rVV10) and phonopy.

## The displacements

| Run | Atom | Displacement (Å) | Energy above the undisplaced cell (meV) | Restoring force over displacement (eV/Å²) | Electronic steps |
| --- | --- | --- | --- | --- | --- |
| 1 | Ti 1 | 0.0131 0.0000 0.0151 | 1.29 | 7.624 | 15 |
| 2 | Se 19 | 0.0131 0.0000 0.0151 | 1.45 | 7.728 | 14 |
| 3 | Se 19 | −0.0131 0.0000 −0.0151 | 1.26 | 8.104 | 15 |
| 4 | Ti 1 | −0.0131 0.0000 −0.0151 | 1.29 | 7.614 | 15 |

## The run that the report quotes

```
DAV:   9    -0.848581841760E+03    0.17609E-04   -0.10479E-03 13392   0.167E-01    0.706E-02
DAV:  10    -0.848581807801E+03    0.33958E-04   -0.96816E-04 13976   0.140E-01    0.229E-02
DAV:  11    -0.848581808224E+03   -0.42289E-06   -0.17427E-04 13232   0.645E-02    0.113E-02
DAV:  12    -0.848581810762E+03   -0.25381E-05   -0.54799E-05 11600   0.299E-02    0.545E-03
DAV:  13    -0.848581814186E+03   -0.34241E-05   -0.16484E-05  6992   0.168E-02    0.295E-03
DAV:  14    -0.848581815944E+03   -0.17572E-05   -0.80552E-06  6320   0.150E-02    0.166E-03
DAV:  15    -0.848581816663E+03   -0.71950E-06   -0.41338E-06  6272   0.108E-02
   1 F= -.84858182E+03 E0= -.84855715E+03  d E =-.493280E-01
```

```
  FREE ENERGIE OF THE ION-ELECTRON SYSTEM (eV)
  ---------------------------------------------------
  free  energy   TOTEN  =      -848.58181666 eV

  energy  without entropy=     -848.53248871  energy(sigma->0) =     -848.55715268
 POSITION                                       TOTAL-FORCE (eV/Angst)
 -----------------------------------------------------------------------------------
      0.00000      0.00000      3.06080        -0.037132     -0.018386     -0.044683
      3.53186      0.00000      3.06080         0.013756     -0.011268     -0.016214
      7.06372      0.00000      3.06080         0.010866     -0.001366     -0.001046
      8.82965      3.05868      3.06080        -0.002619     -0.000020     -0.003169
      1.76593      3.05868      3.06080        -0.005588      0.028959     -0.029896
      5.29779      3.05868      3.06080        -0.003412     -0.000143     -0.001565
      7.06372      6.11736      3.06080        -0.002946      0.000315     -0.002279
     10.59558      6.11736      3.06080         0.002124     -0.005155     -0.000990
      3.53186      6.11736      3.06080        -0.000197      0.006302     -0.000881
      0.00000      0.00000      9.18239        -0.000752     -0.000345      0.001211
      3.53186      0.00000      9.18239         0.001082     -0.000519      0.001174
      7.06372      0.00000      9.18239        -0.000002     -0.000266      0.000223
      8.82965      3.05868      9.18239        -0.000570      0.000358      0.000385
      1.76593      3.05868      9.18239        -0.000040      0.001040      0.001242
      5.29779      3.05868      9.18239         0.000131      0.000204     -0.000124
      7.06372      6.11736      9.18239        -0.000162     -0.000550      0.000189
     10.59558      6.11736      9.18239         0.000161      0.000006      0.000393
      3.53186      6.11736      9.18239        -0.000401      0.000156      0.000151
      1.75284      1.01956      4.57482         0.089743      0.000661      0.129087
      5.29779      1.01956      4.58995        -0.014995     -0.002053     -0.004854
      8.82965      1.01956      4.58995        -0.013250      0.000884     -0.006579
     10.59558      4.07824      4.58995        -0.001270      0.004886     -0.005577
      3.53186      4.07824      4.58995        -0.003176     -0.005811     -0.005682
      7.06372      4.07824      4.58995         0.000455     -0.000081     -0.006466
      8.82965      7.13692      4.58995        -0.002130      0.009558     -0.004840
     12.36151      7.13692      4.58995         0.000455     -0.000024     -0.006630
      5.29779      7.13692      4.58995        -0.002424     -0.007176     -0.006659
      1.76593      1.01956     10.71154         0.000154      0.000258     -0.007393
      5.29779      1.01956     10.71154        -0.000317      0.000424     -0.007936
      8.82965      1.01956     10.71154        -0.000061      0.000139     -0.007970
     10.59558      4.07824     10.71154         0.000254     -0.000422     -0.007958
      3.53186      4.07824     10.71154         0.000216     -0.000624     -0.007901
      7.06372      4.07824     10.71154        -0.000350     -0.000118     -0.007837
      8.82965      7.13692     10.71154        -0.000335      0.000381     -0.007728
     12.36151      7.13692     10.71154         0.000130      0.000183     -0.007636
      5.29779      7.13692     10.71154         0.000327     -0.000099     -0.007685
     10.59557      2.03912      1.53165        -0.010434      0.006772     -0.008501
      3.53186      2.03912      1.53165         0.004681      0.001703      0.004564
      7.06372      2.03912      1.53165         0.000104     -0.000177      0.007518
      8.82964      5.09780      1.53165         0.000998      0.000409      0.007728
     12.36150      5.09780      1.53165        -0.001901      0.004663      0.002918
      5.29779      5.09780      1.53165         0.000458     -0.000289      0.007373
      7.06371      8.15648      1.53165         0.001520     -0.008544     -0.001825
     10.59557      8.15648      1.53165        -0.006988      0.002875      0.006500
     14.12743      8.15648      1.53165        -0.014931     -0.007596     -0.000553
     10.59557      2.03912      7.65324         0.001282     -0.000583      0.005981
      3.53186      2.03912      7.65324        -0.001951     -0.000957      0.003813
      7.06372      2.03912      7.65324        -0.000564     -0.000063      0.007558
      8.82964      5.09780      7.65324        -0.000066      0.000133      0.007104
     12.36150      5.09780      7.65324         0.000222     -0.000298      0.007278
      5.29779      5.09780      7.65324        -0.000014     -0.000463      0.007522
      7.06371      8.15648      7.65324        -0.000001      0.001821      0.004608
     10.59557      8.15648      7.65324         0.000026      0.000331      0.007244
     14.12743      8.15648      7.65324        -0.000167     -0.000025      0.007292
 -----------------------------------------------------------------------------------
    total drift:                               -0.000254      0.000023      0.000077
```

## Frequencies at the wave vectors that the supercell holds, in THz

(0.000, 0.000, 0.500): 0.86 0.86 1.49 4.23 4.23 4.85 4.85 5.99 9.58

(−0.333, 0.000, 0.500): 2.28 2.87 3.52 3.96 4.57 5.29 5.75 6.90 8.96

(−0.333, 0.000, 0.000): 2.36 2.84 3.44 4.14 4.53 5.18 5.74 6.79 9.12

(−0.333, −0.333, 0.000): 2.96 4.31 4.31 4.86 4.86 5.77 5.94 8.05 8.05

(0.333, 0.333, 0.500): 2.97 4.46 4.46 4.70 4.70 5.75 5.90 8.07 8.07
